# The insertion of one atom for F3-1: Hf8GaMo4

Its self-consistent runs, the preliminary ones and those for corrections included. Energies and band edges depend on the cutoff and k-points, and different programs and functionals share no zero
| Program | Functional | Cutoff (eV) | Cell | Å³/atom | k-points | Energy (eV) | Pressure (GPa) | Largest force (eV/Å) |
| --- | --- | --- | --- | --- | --- | --- | --- | --- |
| VASP | r2scan+rvv10 | 600 | Hf8Mo4Ga1O1 | 18.422 | 23 | −509.82255 | 0.784 | 1.2226 |
| VASP | r2scan+rvv10 (spin) | 600 | Hf8Mo4Ga1O1 | 18.422 | 23 | −509.82255 | 0.781 | 1.2230 |
| VASP | r2scan+rvv10 (spin) | 600 | Hf8Mo4Ga1O1 | 18.422 | 23 | −509.82255 | 0.782 | 1.2230 |
| VASP | r2scan+rvv10 | 600 | Hf8Mo4Ga1O1 | 18.428 | 23 | −509.94765 | 0.016 | 0.0168 |
| VASP | r2scan+rvv10 | 600 | Hf8Mo4Ga1O1 | 18.487 | 23 | −509.69801 | 0.638 | 0.7440 |
| VASP | r2scan+rvv10 (spin) | 600 | Hf8Mo4Ga1O1 | 18.487 | 23 | −509.69801 | 0.644 | 0.7443 |
| VASP | r2scan+rvv10 (spin) | 600 | Hf8Mo4Ga1O1 | 18.487 | 23 | −509.69801 | 0.641 | 0.7445 |
| VASP | r2scan+rvv10 | 600 | Hf8Mo4Ga1O1 | 18.499 | 23 | −509.81754 | 0.006 | 0.0095 |
| VASP | r2scan+rvv10 | 600 | Hf8Mo4Ga1O1 | 18.429 | 23 | −509.94749 | 0.003 | 0.0138 |
| VASP | r2scan+rvv10 | 600 | Hf8Mo4Ga1O1 | 18.429 | 74 | −509.95620 | 0.064 | 0.0444 |
| VASP | r2scan+rvv10 | 600 | Hf8Mo4Ga1 | 19.230 | 16 | −499.33257 | −0.026 | 0.0181 |
| VASP | r2scan+rvv10 | 600 | Hf8Mo4Ga1 | 19.230 | 44 | −499.33557 | 0.050 | 0.0636 |
| VASP | r2scan+rvv10 (spin) | 500 | Hf4Ga2 | 19.522 | 9 | −214.81770 |  | 0.1199 |
| VASP | r2scan+rvv10 | 600 | Hf4Ga2 | 19.366 | 13 | −214.86836 | −0.094 | 0.0016 |
| VASP | r2scan+rvv10 (spin) | 500 | Hf4Ga2 | 19.366 | 27 | −214.85983 |  | 0.0186 |
| VASP | r2scan+rvv10 | 500 | Hf4Ga2 | 19.366 | 27 | −214.85984 |  | 0.0176 |
| VASP | r2scan+rvv10 | 600 | Hf4Ga2 | 19.366 | 46 | −214.87081 | −0.157 | 0.0031 |
| VASP | r2scan+rvv10 (spin) | 500 | Hf2Mo4 | 17.834 | 8 | −202.64188 |  | 0.0000 |
| VASP | r2scan+rvv10 | 600 | Hf2Mo4 | 17.786 | 8 | −202.68257 | 0.049 | 0.0000 |
| VASP | r2scan+rvv10 (spin) | 500 | Hf2Mo4 | 17.786 | 16 | −202.53816 |  | 0.0000 |
| VASP | r2scan+rvv10 | 500 | Hf2Mo4 | 17.786 | 16 | −202.53817 |  | 0.0000 |
| VASP | r2scan+rvv10 | 600 | Hf2Mo4 | 17.786 | 22 | −202.56406 | −0.095 | 0.0000 |
| VASP | r2scan+rvv10 (spin) | 500 | Hf18O6 | 17.145 | 4 | −925.68255 |  | 0.6340 |
| VASP | r2scan+rvv10 | 600 | Hf18O6 | 16.924 | 8 | −926.07327 | −0.032 | 0.0126 |
| VASP | r2scan+rvv10 (spin) | 500 | Hf18O6 | 16.924 | 12 | −926.01001 |  | 0.0419 |
| VASP | r2scan+rvv10 | 500 | Hf18O6 | 16.924 | 12 | −926.01000 |  | 0.0448 |
| VASP | r2scan+rvv10 | 600 | Hf18O6 | 16.924 | 20 | −926.07296 | −0.054 | 0.0387 |
| VASP | r2scan+rvv10 (spin) | 500 | Hf6O1 | 19.437 | 13 | −296.96497 |  | 0.2470 |
| VASP | r2scan+rvv10 | 600 | Hf6O1 | 19.194 | 14 | −296.97027 | 0.149 | 0.0198 |
| VASP | r2scan+rvv10 (spin) | 500 | Hf6O1 | 19.194 | 37 | −296.96123 |  | 0.0636 |
| VASP | r2scan+rvv10 | 500 | Hf6O1 | 19.194 | 37 | −296.96123 |  | 0.0637 |
| VASP | r2scan+rvv10 | 600 | Hf6O1 | 19.194 | 52 | −296.99787 | 0.031 | 0.0560 |
| VASP | r2scan+rvv10 (spin) | 500 | Hf12O3 | 18.207 | 5 | −605.77693 |  | 0.1608 |
| VASP | r2scan+rvv10 | 600 | Hf12O3 | 17.988 | 5 | −605.85019 | 0.005 | 0.0064 |
| VASP | r2scan+rvv10 | 600 | Hf12O3 | 17.988 | 24 | −605.79674 | −0.160 | 0.0316 |
| VASP | r2scan+rvv10 (spin) | 500 | Hf12O3 | 17.988 | 20 | −605.75793 |  | 0.0146 |
| VASP | r2scan+rvv10 | 500 | Hf12O3 | 17.988 | 20 | −605.75793 |  | 0.0137 |
| VASP | r2scan+rvv10 | 600 | Hf12O3 | 17.988 | 35 | −605.79927 | −0.101 | 0.0189 |
